# A swap for F1-1: Co3Mo5F26

Its self-consistent runs, the preliminary ones and those for corrections included. Energies and band edges depend on the cutoff and k-points, and different programs and functionals share no zero
| Program | Functional | Cutoff (eV) | Cell | Å³/atom | k-points | Energy (eV) | Pressure (GPa) | Largest force (eV/Å) |
| --- | --- | --- | --- | --- | --- | --- | --- | --- |
| Our DFT code | r2scan+rvv10 (spin) | 500 | Co3Mo5F26 | 12.823 | 13 | −61277.65933 | −0.581 | 0.2732 |
| Our DFT code | r2scan+rvv10 (spin) | 500 | Co3Mo5F26 | 12.750 | 26 | −61277.69513 | −0.120 | 0.0568 |
| Our DFT code | r2scan+rvv10 (spin) | 500 | Co3Mo5F26 | 12.777 | 26 | −61277.69424 | −0.002 | 0.0055 |
| Our DFT code | r2scan+rvv10 (spin) | 500 | Co3Mo5F26 | 12.777 | 68 | −61277.69431 | −0.002 | 0.0056 |
| Our DFT code | r2scan+rvv10 (spin) | 500 | Co3Mo5F26 | 12.777 | 55 | −61277.66946 | 0.034 | 0.1113 |
| Our DFT code | r2scan+rvv10 (spin) | 500 | Co3Mo5F26 | 12.776 | 55 | −61277.69433 | −0.178 | 0.0146 |
| Our DFT code | r2scan+rvv10 (spin) | 500 | Co3Mo5F26 | 12.777 | 55 | −61277.69433 | −0.002 | 0.0056 |
| Our DFT code | r2scan+rvv10 (spin) | 500 | Co12Mo20F104 | 12.777 | 6 | −245110.33526 |  | 0.0913 |
| Our DFT code | r2scan+rvv10 (spin) | 500 | Mo20Co12F104 | 12.777 | 6 | −245110.09205 | −0.396 | 0.0122 |
| Our DFT code | r2scan+rvv10 (spin) | 500 | Mo20Co12F104 | 12.777 | 6 | −245110.10481 | −0.394 | 0.1137 |
| Our DFT code | r2scan+rvv10 (spin) | 500 | Mo20Co12F104 | 12.777 | 6 | −245110.11032 | −0.387 | 0.0081 |
| Our DFT code | r2scan+rvv10 (spin) | 500 | Co3Mo5F26 | 12.777 | 18 | −61277.66938 | 0.034 | 0.1114 |
| Our DFT code | r2scan+rvv10 (spin) | 500 | Co3Mo5F26 | 12.777 | 55 | −61277.66946 |  |  |
| Our DFT code | r2scan+rvv10 (spin) | 500 | Co3Mo5F26 | 12.777 | 55 | −61277.66947 | 0.034 | 0.1113 |
